# A search for the first reaction for F1-1: CrGaS3O12

Its self-consistent runs, the preliminary ones and those for corrections included. Energies and band edges depend on the cutoff and k-points, and different programs and functionals share no zero
| Program | Functional | Cutoff (eV) | Cell | Å³/atom | k-points | Energy (eV) | Pressure (GPa) | Largest force (eV/Å) |
| --- | --- | --- | --- | --- | --- | --- | --- | --- |
| VASP | r2scan+rvv10 (spin) | 500 | S2O4 | 20.294 | 12 | −45.03893 |  | 0.1771 |
| VASP | r2scan+rvv10 | 600 | S2O4 | 16.910 | 12 | −45.15052 | −0.044 | 0.0152 |
| VASP | r2scan+rvv10 | 600 | S2O4 | 16.911 | 12 | −45.15011 | 0.001 | 0.0002 |
| VASP | r2scan+rvv10 | 600 | S2O4 | 16.911 | 42 | −45.15017 | −0.020 | 0.0004 |
| VASP | r2scan+rvv10 (spin) | 500 | Cr4S4O20 | 11.253 | 8 | −260.35743 |  | 0.3457 |
| VASP | r2scan+rvv10 (spin) | 600 | Cr4S4O20 | 10.891 | 8 | −260.70029 | 0.052 | 0.0203 |
| VASP | r2scan+rvv10 (spin) | 600 | Cr4S4O20 | 10.891 | 35 | −260.57648 | 0.121 | 0.0376 |
| VASP | r2scan+rvv10 | 500 | Cr4S4O20 | 10.891 | 16 | −255.51256 |  | 0.3279 |
| VASP | r2scan+rvv10 (spin) | 500 | Cr4S4O20 | 10.891 | 16 | −260.32650 |  | 0.1121 |
| VASP | r2scan+rvv10 (spin) | 500 | Cr4S4O20 | 10.891 | 16 | −259.05680 |  | 0.3895 |
| VASP | r2scan+rvv10 (spin) | 500 | Cr4S4O20 | 10.891 | 16 | −260.33361 |  | 0.1230 |
| VASP | r2scan+rvv10 (spin) | 500 | Cr4S4O20 | 10.891 | 16 | −259.04476 |  | 0.3866 |
| VASP | r2scan+rvv10 (spin) | 500 | Cr4S4O20 | 12.428 | 12 | −257.30930 |  | 2.2167 |
| VASP | r2scan+rvv10 (spin) | 500 | Cr4S4O20 | 12.428 | 12 | −255.87574 |  | 2.1833 |
| VASP | r2scan+rvv10 (spin) | 500 | Cr4S4O20 | 12.428 | 12 | −257.30831 |  | 2.2150 |
| VASP | r2scan+rvv10 (spin) | 600 | Cr4S4O20 | 10.891 | 20 | −260.56756 | 0.115 | 0.0754 |
| VASP | r2scan+rvv10 (spin) | 500 | Cr2S2O10H2 | 10.484 | 12 | −140.70266 |  | 0.3889 |
| VASP | r2scan+rvv10 (spin) | 600 | Cr2S2O10H2 | 10.344 | 10 | −140.80982 | −0.134 | 0.0278 |
| VASP | r2scan+rvv10 | 500 | Cr2S2O10H2 | 10.344 | 12 | −135.35593 |  | 1.1233 |
| VASP | r2scan+rvv10 (spin) | 500 | Cr2S2O10H2 | 10.344 | 12 | −140.72098 |  | 0.0776 |
| VASP | r2scan+rvv10 (spin) | 500 | Cr2S2O10H2 | 10.344 | 12 | −140.74374 |  | 0.1466 |
| VASP | r2scan+rvv10 (spin) | 500 | Cr4S4O20H4 | 10.344 | 14 | −281.46301 |  | 0.1677 |
| VASP | r2scan+rvv10 (spin) | 500 | Cr2S2O10H2 | 10.344 | 17 | −140.71933 |  | 0.0779 |
| VASP | r2scan+rvv10 (spin) | 500 | Cr4S4O20H4 | 10.344 | 8 | −281.43881 |  | 0.0777 |
| VASP | r2scan+rvv10 (spin) | 600 | Cr2S2O10H2 | 10.344 | 44 | −140.83355 | −0.379 | 0.1270 |
| VASP | r2scan+rvv10 (spin) | 500 | H16S4O20 | 9.780 | 8 | −249.29952 |  | 0.2558 |
| VASP | r2scan+rvv10 | 600 | H16S4O20 | 9.193 | 6 | −249.56973 | 0.075 | 0.0311 |
| VASP | r2scan+rvv10 | 600 | H16S4O20 | 9.193 | 22 | −249.56801 | −0.052 | 0.0303 |
| VASP | r2scan+rvv10 (spin) | 500 | Ga2H2S2O10 | 10.152 | 12 | −128.01436 |  | 0.1422 |
| VASP | r2scan+rvv10 | 600 | Ga2H2S2O10 | 10.001 | 10 | −128.10165 | −0.136 | 0.0198 |
| VASP | r2scan+rvv10 | 600 | Ga2H2S2O10 | 10.001 | 44 | −128.10346 | −0.193 | 0.0207 |
| VASP | r2scan+rvv10 (spin) | 500 | Cr2H12S2O14 | 9.338 | 11 | −198.63371 |  | 29.0522 |
| VASP | r2scan+rvv10 (spin) | 600 | Cr2H12S2O14 | 9.037 | 6 | −209.92067 | 0.016 | 0.1217 |
| VASP | r2scan+rvv10 (spin) | 600 | Cr2H12S2O14 | 9.018 | 6 | −209.92525 | 0.059 | 0.0301 |
| VASP | r2scan+rvv10 (spin) | 500 | Cr2H12S2O14 | 9.018 | 11 | −209.80476 |  | 0.0937 |
| VASP | r2scan+rvv10 (spin) | 500 | Cr2H12S2O14 | 9.018 | 11 | −209.80328 |  | 0.0933 |
| VASP | r2scan+rvv10 (spin) | 600 | Cr2H12S2O14 | 9.018 | 27 | −209.92712 | −0.101 | 0.0304 |
